# Powder patterns and thermal motion: NaInAgHgO2, polymorph S175

DFT here is VASP in r²SCAN+rVV10.

The nominal charges in NaInAgHgO2 are Na +1, In +1, Ag +1, Hg +1 and O -2.

Conventional cell of polymorph S175 at 300 K, from DFT's static cell and the learned potential's expansion by zero-point and thermal motion together
| Space group | a (Å) | b | c | α (°) | β | γ |
| --- | --- | --- | --- | --- | --- | --- |
| Pm | 5.620 | 3.249 | 20.902 | 90.0 | 95.0 | 90.0 |

Its highest X-ray peaks from 2θ = 3.1° to 70°, simulated for a wavelength of 1.5406 Å and lines 0.12° wide, each given by the reflection that adds the most at its top, and how far the learned potential's own cell would shift that
| h k l | d (Å) | 2θ (°) | Peak's height (highest = 100) | Shift in 2θ (°) |
| --- | --- | --- | --- | --- |
| 0 0 1 | 20.821 | 4.24 | 100 | −0.01 |
| 0 0 4 | 5.205 | 17.02 | 10 | −0.05 |
| 1 1 −4 | 2.520 | 35.60 | 20 | 0.20 |
| 1 1 4 | 2.429 | 36.99 | 15 | 0.21 |
| 1 1 −5 | 2.378 | 37.79 | 9 | 0.18 |
| 3 1 −1 | 1.623 | 56.67 | 9 | 0.46 |

Mean square displacements in S175 at 300 K, in the learned potential (Å²)
| O | Na | Ag | In | Hg |
| --- | --- | --- | --- | --- |
| 0.0062 | 0.0112 | 0.0310 | 0.0048 | 0.0287 |

Limits and warnings
Texture, absorption, anomalous scattering and diffuse scattering are left out.
Neutrons are strongly absorbed by natural Hg and In, and that absorption is left out.
In S175 62% of the rms force at 600 K isn't harmonic, so its values at that temperature and above are rough.
For Hg in S175 54% of the rms force isn't harmonic at 300 K, so that element's motion is rough from there.
No separate long-range electric term is added to the phonons, so the splitting of longitudinal from transverse optical modes is missing at Γ and rough near it.
